# Phonons of Ta2N3 in DFT: Ta5Sb4As5Se8N18

Calculated with VASP (r²SCAN+rVV10) and phonopy.

## The displacements

| Run | Atom | Displacement (Å) | Energy above the undisplaced cell (meV) | Restoring force over displacement (eV/Å²) | Electronic steps |
| --- | --- | --- | --- | --- | --- |
| 1 | N 1 | 0.0000 −0.0118 −0.0161 | 3.80 | 18.488 | 10 |
| 2 | N 1 | −0.0162 0.0118 0.0000 | 3.71 | 18.083 | 10 |
| 3 | N 17 | 0.0000 −0.0118 −0.0161 | 3.71 | 18.251 | 10 |
| 4 | N 17 | −0.0162 0.0118 0.0000 | 3.77 | 18.072 | 10 |
| 5 | N 33 | 0.0000 −0.0118 −0.0161 | 3.15 | 15.015 | 11 |
| 6 | N 33 | −0.0162 0.0118 0.0000 | 3.29 | 16.360 | 10 |
| 7 | Ta 49 | 0.0000 −0.0118 −0.0161 | 4.54 | 24.647 | 11 |
| 8 | Ta 49 | −0.0162 0.0118 0.0000 | 4.22 | 20.824 | 10 |
| 9 | Ta 65 | 0.0000 −0.0118 −0.0161 | 3.61 | 19.243 | 10 |
| 10 | Ta 65 | −0.0162 0.0118 0.0000 | 4.59 | 23.511 | 10 |
| 11 | N 1 | 0.0000 0.0118 0.0161 | 3.58 | 18.195 | 10 |
| 12 | N 1 | 0.0162 −0.0118 0.0000 | 3.57 | 18.004 | 10 |
| 13 | N 17 | 0.0000 0.0118 0.0161 | 3.66 | 18.408 | 10 |
| 14 | N 17 | 0.0162 −0.0118 0.0000 | 3.59 | 18.452 | 10 |
| 15 | N 33 | 0.0000 0.0118 0.0161 | 2.81 | 14.489 | 10 |
| 16 | N 33 | 0.0162 −0.0118 0.0000 | 3.31 | 16.387 | 10 |
| 17 | Ta 49 | 0.0000 0.0118 0.0161 | 5.39 | 24.788 | 10 |
| 18 | Ta 49 | 0.0162 −0.0118 0.0000 | 4.22 | 21.320 | 10 |
| 19 | Ta 65 | 0.0000 0.0118 0.0161 | 4.10 | 18.998 | 10 |
| 20 | Ta 65 | 0.0162 −0.0118 0.0000 | 4.91 | 23.794 | 10 |

## The run that the report quotes

```
DAV:   5    -0.215990186798E+04    0.11414E-03   -0.61441E-03 41576   0.224E-01    0.938E-01
DAV:   6    -0.215990097543E+04    0.89255E-03   -0.26282E-03 42344   0.159E-01    0.451E-01
DAV:   7    -0.215990104767E+04   -0.72238E-04   -0.25741E-04 39176   0.421E-02    0.544E-02
DAV:   8    -0.215990105388E+04   -0.62060E-05   -0.25172E-05 33552   0.129E-02    0.439E-02
DAV:   9    -0.215990106190E+04   -0.80266E-05   -0.55393E-06 21848   0.770E-03    0.448E-02
DAV:  10    -0.215990106780E+04   -0.58986E-05   -0.39098E-06 21312   0.702E-03    0.179E-02
DAV:  11    -0.215990106705E+04    0.75433E-06   -0.10840E-06 21080   0.580E-03
   1 F= -.21599011E+04 E0= -.21598515E+04  d E =-.991987E-01
```

```
  FREE ENERGIE OF THE ION-ELECTRON SYSTEM (eV)
  ---------------------------------------------------
  free  energy   TOTEN  =     -2159.90106705 eV

  energy  without entropy=    -2159.80186832  energy(sigma->0) =    -2159.85146768
 POSITION                                       TOTAL-FORCE (eV/Angst)
 -----------------------------------------------------------------------------------
     -0.37991     -5.21209      7.11158         0.000969     -0.000235      0.008279
     -0.37991     -8.19042     -1.01741         0.006732     -0.003497      0.001693
     -0.37991     -5.21209     -1.01741         0.002297     -0.001651      0.003579
     -0.37991     -2.23375     -1.01741         0.000821     -0.002531      0.010041
     -7.79768     -3.72292      1.01741        -0.001730     -0.000792     -0.008381
     -7.79768     -0.74458      1.01741         0.002258      0.002561     -0.005471
     -7.79768      2.23375      1.01741        -0.004546      0.004314     -0.009583
     -7.79768     -0.74458     -7.11158        -0.001777     -0.000277     -0.005520
     -3.70888     -3.72292      3.04708        -0.023989     -0.062531     -0.069371
     -3.70888     -0.74458      3.04708        -0.002157     -0.003349     -0.001969
     -3.70888     -3.72292     -5.08190         0.001029     -0.000230      0.010227
     -3.70888     -6.70126      3.04708        -0.004902     -0.005707     -0.006075
     -4.46871      0.74458     -3.04708         0.000214     -0.005893      0.001404
     -4.46871     -2.23375      5.08190         0.003394      0.007307      0.000344
     -4.46871     -5.21209     -3.04708         0.002409     -0.002704     -0.008466
     -4.46871     -2.23375     -3.04708         0.002552     -0.004508     -0.003494
     -3.09963      0.74458     -0.39663         0.004374      0.004435     -0.012298
     -3.09963     -8.19042     -0.39663         0.001398     -0.014715     -0.026938
     -3.09963     -5.21209     -0.39663         0.043439      0.002362     -0.157838
     -3.09963     -2.23375     -0.39663         0.002484     -0.007810     -0.008240
     -5.07797     -3.72292      0.39663         0.006493      0.001943     -0.002980
     -5.07797     -0.74458      0.39663        -0.007868     -0.003098      0.011744
     -5.07797      2.23375      0.39663        -0.007155     -0.010956      0.010727
     -5.07797     -6.70126      0.39663        -0.042223     -0.025425     -0.008161
     -0.98917     -3.72292      3.66786        -0.003153      0.001024     -0.003524
     -0.98917     -6.70126     -4.46112        -0.000660     -0.001818     -0.015159
     -0.98917     -3.72292     -4.46112        -0.006768     -0.005191     -0.005804
     -0.98917     -6.70126      3.66786        -0.006792     -0.000474     -0.010454
     -7.18843      0.74458     -3.66786         0.004129     -0.003510      0.007464
     -7.18843     -2.23375      4.46112         0.003528      0.005433      0.007644
     -7.18843      0.74458      4.46112         0.006563     -0.003360      0.010883
     -7.18843     -2.23375     -3.66786         0.005207      0.008531      0.011849
     -1.79789     -5.21209      1.62772        -0.028948      0.004244     -0.031507
     -1.79789     -2.23375      1.62772        -0.008949     -0.008239     -0.002670
     -1.79789     -5.21209     -6.50127        -0.005872      0.001439      0.001222
     -1.79789     -8.19042      1.62772         0.012216     -0.017622      0.004877
     -6.37970      2.23375     -1.62772        -0.000913      0.002050     -0.000914
     -6.37970     -0.74458      6.50127         0.001802     -0.001917     -0.000361
     -6.37970     -3.72292     -1.62772        -0.001248      0.001168     -0.003939
     -6.37970     -0.74458     -1.62772         0.006963      0.000751     -0.003569
     -2.29090     -3.72292      5.69221         0.010237     -0.007413     -0.000469
     -2.29090     -6.70126     -2.43678         0.000273      0.004315      0.005618
     -2.29090     -3.72292     -2.43678         0.009880      0.000362      0.007151
     -2.29090     -0.74458     -2.43678         0.002780     -0.000106     -0.000377
     -5.88669     -5.21209      2.43678        -0.001751     -0.018191     -0.025728
     -5.88669     -2.23375      2.43678        -0.009895      0.008856     -0.001269
     -5.88669      0.74458      2.43678        -0.004401     -0.004145     -0.000261
     -5.88669     -2.23375     -5.69221        -0.010389      0.001957     -0.002728
     -3.91825     -5.22391      1.50395         0.033707      0.182434      0.457339
     -3.91825     -2.23375      1.52008        -0.007345     -0.021872      0.019879
     -3.91825      0.74458      1.52008        -0.004420     -0.022632     -0.023607
     -3.91825     -2.23375     -6.60890         0.027930      0.018051     -0.011954
     -4.25935     -3.72292      6.60890         0.005281      0.005101      0.020862
     -4.25935     -6.70126     -1.52008         0.004102     -0.011108     -0.007779
     -4.25935     -3.72292     -1.52008        -0.013112      0.010366      0.007816
     -4.25935     -0.74458     -1.52008         0.000659      0.002982      0.018938
     -0.17055     -9.67959     -2.54441         0.000445     -0.000640     -0.021588
     -0.17055     -6.70126     -2.54441         0.005980      0.000255     -0.022238
     -0.17055     -3.72292     -2.54441         0.004742      0.002170     -0.019262
     -0.17055     -6.70126      5.58457         0.004891      0.003478     -0.020342
     -8.00705      0.74458     -5.58457         0.001274      0.017777      0.018028
     -8.00705     -2.23375      2.54441        -0.006951     -0.012108      0.017218
     -8.00705      0.74458      2.54441        -0.004584      0.017594      0.018074
     -8.00705      3.72292      2.54441        -0.003851     -0.024443      0.026233
     -2.50276     -5.21209      4.10555        -0.042366      0.032105     -0.084590
     -2.50276     -2.23375      4.10555         0.002047     -0.018802     -0.019785
     -2.50276     -5.21209     -4.02343         0.001625      0.000842     -0.009876
     -2.50276     -2.23375     -4.02343         0.000059      0.001580     -0.018204
     -5.67484     -3.72292      4.02343         0.027184     -0.010784     -0.019495
     -5.67484     -0.74458      4.02343        -0.001926     -0.005644      0.011255
     -5.67484     -3.72292     -4.10555        -0.012822     -0.004619     -0.003821
     -5.67484     -0.74458     -4.10555         0.017108      0.016493      0.001735
     -1.58604     -3.72292      0.04106         0.037292      0.005668     -0.021964
     -1.58604     -0.74458      0.04106        -0.009937      0.001612      0.002604
     -1.58604     -9.67959      0.04106        -0.000289      0.007132     -0.008567
     -1.58604     -6.70126      0.04106        -0.016413     -0.029433      0.029119
     -6.59156      0.74458     -0.04106         0.005648     -0.001646      0.004353
     -6.59156      3.72292     -0.04106         0.007531     -0.006533     -0.000948
     -6.59156     -5.21209     -0.04106        -0.026820      0.013232     -0.010761
     -6.59156     -2.23375     -0.04106         0.004974     -0.003766      0.000099
 -----------------------------------------------------------------------------------
    total drift:                                0.001434      0.001951      0.001421
```

## Frequencies at the wave vectors that the supercell holds, in THz

These are from before the later check of the soft modes' tests.

(0.500, 0.000, 0.000): 2.58i 2.58i 2.88 2.88 4.02 4.02 4.06 4.06 4.56 4.56 4.58 4.58 4.87 4.87 4.95 4.95 5.59 5.59 5.83 5.83 7.29 7.29 7.59 7.59 11.08 11.08 11.51 11.51 13.27 13.27 14.39 14.39 14.52 14.52 15.78 15.78 15.89 15.89 16.67 16.67 17.31 17.31 17.79 17.79 18.43 18.43 18.52 18.52 18.84 18.84 20.11 20.11 20.40 20.40 20.64 20.64 22.24 22.24 23.47 23.47

(0.250, 0.500, 0.500): 2.55 2.55 2.67 2.67 3.46 3.46 3.91 3.91 4.28 4.28 4.35 4.35 4.96 4.96 5.18 5.18 6.00 6.00 6.24 6.24 6.41 6.41 6.59 6.59 11.45 11.45 11.99 11.99 13.18 13.18 13.94 13.94 14.53 14.53 15.94 15.94 16.23 16.23 16.40 16.40 17.07 17.07 17.32 17.32 18.41 18.41 18.48 18.48 19.00 19.00 19.15 19.15 20.46 20.46 21.03 21.03 22.43 22.43 22.78 22.78

Further known sources of error: the form of the fit or interpolation; a numerical error that none of the above covers.
